# Excerpts of the DFT runs: Y3Ga5B8O24

Calculated with VASP (r²SCAN+rVV10).

The nominal charges in Y3Ga5B8O24 are Y +3, Ga +3, B +3 and O -2.

VASP, the last line of OSZICAR for every state that had DFT:
polymorph F1, state F1-1, 40 atoms: 1 F= -.42205762E+03 E0= -.42205762E+03  d E =-.518710E-23
    E0 / atoms = -422.05762 / 40 = -10.55144 eV
polymorph F2, state F2-1, 40 atoms: 1 F= -.42140167E+03 E0= -.42140167E+03  d E =-.279786E-16
    E0 / atoms = -421.40167 / 40 = -10.53504 eV
polymorph F1, state F1-SQS, 40 atoms: 1 F= -.42125008E+03 E0= -.42125008E+03  d E =-.603176E-21
    E0 / atoms = -421.25008 / 40 = -10.53125 eV
polymorph S39, state S39, 40 atoms: 1 F= -.42076997E+03 E0= -.42076997E+03  d E =-.987120E-38
    E0 / atoms = -420.76997 / 40 = -10.51925 eV
polymorph F2, state F2-5, 40 atoms: 1 F= -.42021315E+03 E0= -.42021315E+03  d E =-.206907E-26
    E0 / atoms = -420.21315 / 40 = -10.50533 eV
polymorph F2, state F2-9, 40 atoms: 1 F= -.42004777E+03 E0= -.42004777E+03  d E =-.309987E-40
    E0 / atoms = -420.04777 / 40 = -10.50119 eV
polymorph F2, state F2-11, 40 atoms: 1 F= -.41986185E+03 E0= -.41986185E+03  d E =-.510075E-47
    E0 / atoms = -419.86185 / 40 = -10.49655 eV

VASP's OSZICAR for state F1-1:
       N       E                     dE             d eps       ncg     rms          rms(c)
DAV:   1    -0.422152092860E+03   -0.42215E+03   -0.76486E+00 10376   0.173E+01    0.339E+00
DAV:   2    -0.422058809554E+03    0.93283E-01   -0.81148E-01 13512   0.562E+00    0.323E+00
DAV:   3    -0.422062064623E+03   -0.32551E-02   -0.11029E-01 14056   0.145E+00    0.288E+00
DAV:   4    -0.422067468646E+03   -0.54040E-02   -0.36915E-02 15104   0.133E+00    0.159E+00
DAV:   5    -0.422057784439E+03    0.96842E-02   -0.23535E-02 12976   0.757E-01    0.400E-01
DAV:   6    -0.422058979985E+03   -0.11955E-02   -0.60125E-03 14008   0.493E-01    0.475E-01
DAV:   7    -0.422058783162E+03    0.19682E-03   -0.91085E-04 15160   0.136E-01    0.406E-01
DAV:   8    -0.422058141054E+03    0.64211E-03   -0.25839E-04 13440   0.625E-02    0.217E-01
DAV:   9    -0.422057790540E+03    0.35051E-03   -0.40027E-05  9472   0.448E-02    0.832E-02
DAV:  10    -0.422057679447E+03    0.11109E-03   -0.14451E-05  7600   0.259E-02    0.270E-02
DAV:  11    -0.422057634992E+03    0.44455E-04   -0.77215E-06  7544   0.233E-02    0.751E-03
DAV:  12    -0.422057617969E+03    0.17023E-04   -0.63964E-06  7544   0.157E-02    0.313E-03
DAV:  13    -0.422057617047E+03    0.92233E-06   -0.51006E-06  7544   0.143E-02
   1 F= -.42205762E+03 E0= -.42205762E+03  d E =-.518710E-23

VASP's OUTCAR for state F1-1, positions and forces, with the atoms in the order B B B B B B B B O O O O O O O O O O O O O O O O O O O O O O O O Ga Ga Ga Ga Ga Y Y Y:
 POSITION                                       TOTAL-FORCE (eV/Angst)
 -----------------------------------------------------------------------------------
      4.70342      4.10211      3.55978         0.000742     -0.000008     -0.002920
      4.73110      9.52213      8.76288         0.001572      0.000071     -0.002123
      0.03872      1.42970      1.34384        -0.001572     -0.000071      0.002123
      0.06640      6.84972      6.54694        -0.000742      0.000008      0.002920
      2.41745      8.19373      3.59810         0.000317      0.000218     -0.002212
      2.41412      5.56591      8.84902         0.000684      0.000897     -0.000735
      2.35570      5.38592      1.25770        -0.000684     -0.000897      0.000735
      2.35238      2.75810      6.50862        -0.000317     -0.000218      0.002212
      0.59368      5.33694      3.64809        -0.000308     -0.001705     -0.000417
      0.58436      2.60760      8.75770         0.000254      0.000642      0.001612
      3.32940      4.01084      3.57371        -0.002246     -0.001369     -0.001202
      3.36761      9.47056      8.72618        -0.002900      0.001226      0.003083
      0.78189      2.97943      3.62282         0.000147      0.000457      0.002751
      3.11699      4.39222      8.72711        -0.001429     -0.001019      0.001834
      1.40222      1.48127      1.38054         0.002900     -0.001226     -0.003083
      1.44042      6.94099      6.53301         0.002246      0.001369      0.001202
      3.97759      2.57682      1.19293         0.000478      0.002848      0.001389
      1.55592      3.88226      6.46665         0.000752      0.001490     -0.000961
      4.18546      8.34423      1.34902        -0.000254     -0.000642     -0.001612
      4.17615      5.61489      6.45863         0.000308      0.001705      0.000417
      2.94544      1.28238      3.63142         0.000462      0.000264      0.001536
      3.10792      6.75621      8.90588         0.005343     -0.000782     -0.004471
      1.06059      8.03455      3.69496        -0.000362      0.000957      0.003524
      1.02756      5.50384      8.92907        -0.002829     -0.002654     -0.000123
      3.21390      7.06957      3.64007        -0.000752     -0.001490      0.000961
      0.79223      8.37502      8.91379        -0.000478     -0.002848     -0.001389
      3.74226      5.44799      1.17765         0.002829      0.002654      0.000123
      3.70923      2.91728      6.41176         0.000362     -0.000957     -0.003524
      1.65283      6.55961      1.37962         0.001429      0.001019     -0.001834
      3.98793      7.97240      6.48390        -0.000147     -0.000457     -0.002751
      1.66191      4.19562      1.20084        -0.005343      0.000782      0.004471
      1.82438      9.66945      6.47530        -0.000462     -0.000264     -0.001536
      2.36174      2.76987      2.43347        -0.005592      0.003735     -0.002090
      4.71334      4.14947      7.63707         0.004459      0.001910      0.003518
      0.05648      6.80236      2.46965        -0.004459     -0.001910     -0.003518
      2.40809      8.18196      7.67325         0.005592     -0.003735      0.002090
      0.01986      4.08169     -0.00052         0.000000     -0.000000     -0.000000
      2.34840     -0.00026     -0.00015         0.000000     -0.000000     -0.000000
      2.38491      5.47592      5.05336         0.000000     -0.000000     -0.000000
      0.01666      1.39449      5.05403         0.000000      0.000000     -0.000000
 -----------------------------------------------------------------------------------
    total drift:                                0.000000     -0.000000      0.000000
